# Thermodynamic integration for F1-1: Si3SnGeO9

Its self-consistent runs, the preliminary ones and those for corrections included. Energies and band edges depend on the cutoff and k-points, and different programs and functionals share no zero
| Program | Functional | Cutoff (eV) | Cell | Å³/atom | k-points | Energy (eV) | Pressure (GPa) | Largest force (eV/Å) |
| --- | --- | --- | --- | --- | --- | --- | --- | --- |
| VASP | r2scan+rvv10 | 600 | Sn4Ge4Si12O36 | 14.119 | 8 | −603.96130 | 0.122 | 0.0918 |
| VASP | r2scan+rvv10 | 600 | Sn8Ge8Si24O72 | 14.529 | 3 | −1153.63504 | −0.779 | 11.0805 |
| VASP | r2scan+rvv10 | 600 | Sn8Ge8Si24O72 | 15.153 | 3 | −1157.37194 | 1.912 | 12.3475 |
| VASP | r2scan+rvv10 | 600 | Sn8Ge8Si24O72 | 15.832 | 3 | −1092.55426 | −2.721 | 10.9526 |
| VASP | r2scan+rvv10 | 600 | Sn8Ge8Si24O72 | 14.373 | 3 | −1197.36179 | −0.059 | 5.9985 |
| VASP | r2scan+rvv10 | 600 | Sn8Ge8Si24O72 | 16.940 | 3 | −1089.37256 | −1.798 | 15.9910 |
| VASP | r2scan+rvv10 | 600 | Sn8Ge8Si24O72 | 15.199 | 3 | −1120.17957 | −1.333 | 14.1292 |
| VASP | r2scan+rvv10 | 600 | Sn8Ge8Si24O72 | 16.015 | 3 | −1163.22127 | −2.036 | 16.1799 |
| VASP | r2scan+rvv10 | 600 | Sn8Ge8Si24O72 | 14.962 | 3 | −1178.01416 | −1.441 | 9.0620 |
| VASP | r2scan+rvv10 | 600 | Sn8Ge8Si24O72 | 15.706 | 3 | −1128.99740 | −2.749 | 12.3922 |
| VASP | r2scan+rvv10 | 600 | Sn8Ge8Si24O72 | 15.800 | 3 | −1180.43689 | 1.003 | 9.2407 |
| VASP | r2scan+rvv10 | 600 | Sn8Ge8Si24O72 | 14.754 | 3 | −1197.77072 | −0.116 | 6.6669 |
| VASP | r2scan+rvv10 | 600 | Sn8Ge8Si24O72 | 14.289 | 3 | −1188.53776 | 0.118 | 6.7636 |
| VASP | r2scan+rvv10 | 600 | Sn8Ge8Si24O72 | 16.895 | 3 | −1089.40441 | −3.868 | 18.6355 |
